# Phonons of SiH4 in DFT: Sc2Ti3Si3H30

Calculated with VASP (r²SCAN+rVV10) and phonopy.

## The displacements

| Run | Atom | Displacement (Å) | Energy above the undisplaced cell (meV) | Restoring force over displacement (eV/Å²) | Electronic steps |
| --- | --- | --- | --- | --- | --- |
| 1 | Si 1 | −0.0109 0.0093 −0.0139 | 5.60 | 28.235 | 8 |
| 2 | Si 1 | −0.0157 0.0000 0.0124 | 5.84 | 28.681 | 8 |
| 3 | Si 1 | 0.0121 0.0159 −0.0000 | 5.94 | 28.232 | 8 |
| 4 | Si 6 | −0.0109 0.0093 −0.0139 | 6.01 | 29.226 | 8 |
| 5 | Si 6 | −0.0157 0.0000 0.0124 | 5.76 | 28.723 | 8 |
| 6 | Si 6 | 0.0121 0.0159 −0.0000 | 5.84 | 29.052 | 8 |
| 7 | H 21 | −0.0109 0.0093 −0.0139 | 1.50 | 6.437 | 8 |
| 8 | H 21 | −0.0157 0.0000 0.0124 | 2.60 | 13.043 | 8 |
| 9 | H 21 | 0.0121 0.0159 −0.0000 | 1.71 | 7.809 | 8 |
| 10 | H 26 | −0.0109 0.0093 −0.0139 | 0.47 | 2.172 | 8 |
| 11 | H 26 | −0.0157 0.0000 0.0124 | 2.71 | 12.321 | 8 |
| 12 | H 26 | 0.0121 0.0159 −0.0000 | 0.64 | 2.153 | 8 |
| 13 | H 41 | −0.0109 0.0093 −0.0139 | 3.21 | 15.336 | 8 |
| 14 | H 41 | −0.0157 0.0000 0.0124 | 0.54 | 2.000 | 8 |
| 15 | H 41 | 0.0121 0.0159 −0.0000 | 1.02 | 4.121 | 8 |
| 16 | H 46 | −0.0109 0.0093 −0.0139 | 2.81 | 13.611 | 8 |
| 17 | H 46 | −0.0157 0.0000 0.0124 | 0.54 | 2.004 | 8 |
| 18 | H 46 | 0.0121 0.0159 −0.0000 | 1.07 | 4.612 | 8 |
| 19 | H 61 | −0.0109 0.0093 −0.0139 | 2.09 | 9.898 | 8 |
| 20 | H 61 | −0.0157 0.0000 0.0124 | 0.49 | 1.996 | 8 |
| 21 | H 61 | 0.0121 0.0159 −0.0000 | 1.77 | 8.153 | 8 |
| 22 | H 66 | −0.0109 0.0093 −0.0139 | 0.56 | 2.501 | 8 |
| 23 | H 66 | −0.0157 0.0000 0.0124 | 0.51 | 1.986 | 8 |
| 24 | H 66 | 0.0121 0.0159 −0.0000 | 2.95 | 13.869 | 8 |
| 25 | H 81 | −0.0109 0.0093 −0.0139 | 0.59 | 2.136 | 8 |
| 26 | H 81 | −0.0157 0.0000 0.0124 | 2.64 | 12.113 | 8 |
| 27 | H 81 | 0.0121 0.0159 −0.0000 | 3.08 | 15.104 | 8 |
| 28 | H 86 | −0.0109 0.0093 −0.0139 | 1.33 | 6.204 | 8 |
| 29 | H 86 | −0.0157 0.0000 0.0124 | 2.65 | 12.803 | 8 |
| 30 | H 86 | 0.0121 0.0159 −0.0000 | 0.56 | 2.271 | 8 |
| 31 | Si 1 | 0.0109 −0.0093 0.0139 | 6.10 | 29.103 | 8 |
| 32 | Si 1 | 0.0157 0.0000 −0.0124 | 5.87 | 28.717 | 8 |
| 33 | Si 1 | −0.0121 −0.0159 0.0000 | 5.77 | 29.142 | 8 |
| 34 | Si 6 | 0.0109 −0.0093 0.0139 | 5.75 | 28.411 | 8 |
| 35 | Si 6 | 0.0157 0.0000 −0.0124 | 5.95 | 28.693 | 8 |
| 36 | Si 6 | −0.0121 −0.0159 0.0000 | 5.82 | 28.103 | 8 |
| 37 | H 21 | 0.0109 −0.0093 0.0139 | 1.32 | 6.473 | 8 |
| 38 | H 21 | 0.0157 0.0000 −0.0124 | 2.70 | 12.321 | 8 |
| 39 | H 21 | −0.0121 −0.0159 0.0000 | 1.68 | 7.960 | 8 |
| 40 | H 26 | 0.0109 −0.0093 0.0139 | 0.65 | 2.234 | 8 |
| 41 | H 26 | 0.0157 0.0000 −0.0124 | 2.60 | 13.039 | 8 |
| 42 | H 26 | −0.0121 −0.0159 0.0000 | 0.44 | 2.102 | 8 |
| 43 | H 41 | 0.0109 −0.0093 0.0139 | 2.95 | 14.285 | 8 |
| 44 | H 41 | 0.0157 0.0000 −0.0124 | 0.50 | 2.007 | 8 |
| 45 | H 41 | −0.0121 −0.0159 0.0000 | 0.85 | 4.022 | 8 |
| 46 | H 46 | 0.0109 −0.0093 0.0139 | 3.05 | 14.518 | 8 |
| 47 | H 46 | 0.0157 0.0000 −0.0124 | 0.50 | 1.996 | 8 |
| 48 | H 46 | −0.0121 −0.0159 0.0000 | 1.03 | 4.695 | 8 |
| 49 | H 61 | 0.0109 −0.0093 0.0139 | 2.18 | 10.303 | 8 |
| 50 | H 61 | 0.0157 0.0000 −0.0124 | 0.54 | 1.984 | 8 |
| 51 | H 61 | −0.0121 −0.0159 0.0000 | 1.76 | 8.339 | 8 |
| 52 | H 66 | 0.0109 −0.0093 0.0139 | 0.66 | 2.413 | 9 |
| 53 | H 66 | 0.0157 0.0000 −0.0124 | 0.53 | 1.996 | 8 |
| 54 | H 66 | −0.0121 −0.0159 0.0000 | 3.02 | 14.854 | 8 |
| 55 | H 81 | 0.0109 −0.0093 0.0139 | 0.50 | 2.105 | 8 |
| 56 | H 81 | 0.0157 0.0000 −0.0124 | 2.58 | 12.806 | 8 |
| 57 | H 81 | −0.0121 −0.0159 0.0000 | 2.99 | 14.094 | 8 |
| 58 | H 86 | 0.0109 −0.0093 0.0139 | 1.39 | 6.204 | 8 |
| 59 | H 86 | 0.0157 0.0000 −0.0124 | 2.57 | 12.111 | 8 |
| 60 | H 86 | −0.0121 −0.0159 0.0000 | 0.57 | 2.197 | 8 |

## The run that the report quotes

```
DAV:   2    -0.447314744416E+03    0.19485E-01   -0.18766E-01   416   0.803E-01    0.580E+00
DAV:   3    -0.447313725048E+03    0.10194E-02   -0.15516E-01   368   0.610E-01    0.207E+00
DAV:   4    -0.447305043473E+03    0.86816E-02   -0.19962E-02   376   0.226E-01    0.166E-01
DAV:   5    -0.447304893763E+03    0.14971E-03   -0.30649E-03   408   0.836E-02    0.145E-01
DAV:   6    -0.447304866425E+03    0.27338E-04   -0.57437E-05   424   0.153E-02    0.384E-02
DAV:   7    -0.447304892295E+03   -0.25870E-04   -0.12419E-05   392   0.581E-03    0.378E-03
DAV:   8    -0.447304889348E+03    0.29463E-05   -0.20098E-06   240   0.260E-03
   1 F= -.44730489E+03 E0= -.44730489E+03  d E =-.134841E-14
```

```
  FREE ENERGIE OF THE ION-ELECTRON SYSTEM (eV)
  ---------------------------------------------------
  free  energy   TOTEN  =      -447.30488935 eV

  energy  without entropy=     -447.30488935  energy(sigma->0) =     -447.30488935
 POSITION                                       TOTAL-FORCE (eV/Angst)
 -----------------------------------------------------------------------------------
     -2.27065      7.46439      3.39106        -0.100407     -0.114566      0.141165
     -2.27065      2.71583      3.39106        -0.000602      0.000463      0.006306
     -0.57834     12.21296     -3.68456        -0.000189     -0.000572      0.006120
     -0.57834      7.46439     -3.68456        -0.000280     -0.000498      0.006090
     -9.51526      2.71583      3.39983        -0.000362      0.000285      0.006123
     -5.82011      5.09011      0.15552        -0.001164     -0.005063     -0.008548
      1.42450      9.83868      0.14675        -0.001028     -0.005299     -0.008897
      1.42450      5.09011      0.14675        -0.000139     -0.004690     -0.009065
    -13.06471      5.09011      0.16429        -0.000267     -0.004740     -0.007814
     -5.82011      9.83868      0.15552        -0.001185     -0.005835     -0.008933
     -6.66626      6.78129      3.69333         0.000418      0.000050     -0.006169
     -6.66626      2.03273      3.69333         0.000757      0.001161     -0.006199
     -4.97395     11.52986     -3.38229         0.001331      0.000734     -0.007002
     -4.97395      6.78129     -3.38229         0.000391      0.000478     -0.006001
      2.27065     11.52986     -3.39106         0.000401      0.000375     -0.005762
      5.82011      9.15558     -0.15552         0.000857      0.004854      0.008499
     -8.66910      9.15558     -0.13798         0.000880      0.004307      0.007864
     -8.66910      4.40701     -0.13798         0.001348      0.005365      0.008751
     -1.42450      9.15558     -0.14675         0.001193      0.005300      0.008227
     -1.42450      4.40701     -0.14675         0.000549      0.004029      0.009183
     -1.10753      5.02388      2.17282         0.001190     -0.006383      0.001029
     -6.65982      5.02388     -4.89403         0.001502     -0.005669      0.000800
      0.58478      9.77244     -4.90280         0.001949     -0.006226     -0.000562
     -8.35214      5.02388      2.18159         0.001778     -0.005533      0.000157
     -1.10753      9.77244      2.17282         0.001492     -0.005447     -0.000395
     -6.98323      7.39816      1.37376        -0.001679     -0.001258     -0.003874
     -6.98323      2.64959      1.37376        -0.001592      0.000054     -0.003734
      0.26137      7.39816      1.36499        -0.001643     -0.000567     -0.004645
      0.26137      2.64959      1.36499        -0.002157     -0.000430     -0.004068
     -6.98323     12.14672      1.37376        -0.002120     -0.000599     -0.003814
      1.10753      9.22181     -2.17282        -0.001464      0.005643     -0.000271
     -7.82939      4.47325      4.91157        -0.000673      0.006313     -0.000482
     -0.58478      9.22181      4.90280        -0.001045      0.005767      0.000435
     -6.13708      9.22181     -2.16405        -0.001819      0.004961     -0.000630
     -6.13708      4.47325     -2.16405        -0.001583      0.005889      0.000022
     -7.50598     11.59610     -1.35622        -0.099730     -0.039443     -0.086742
     -7.50598      6.84753     -1.35622         0.001912      0.001061      0.003930
     -0.26137     11.59610     -1.36499         0.002170      0.000527      0.003839
     -0.26137      6.84753     -1.36499         0.002058      0.000570      0.003809
     -0.26137      2.09897     -1.36499         0.002146      0.001205      0.004208
     -2.35924      6.47692      0.68981        -0.001867     -0.000113     -0.000273
     -2.35924      1.72835      0.68981        -0.001964      0.001206      0.000484
     -0.66693     11.22548     -6.38581        -0.002045     -0.000005      0.000048
     -9.60385      6.47692      0.69859        -0.001393      0.001189      0.000154
     -2.35924     11.22548      0.68981        -0.001666      0.001377     -0.000541
     -5.73152      8.85120      2.85677        -0.001527     -0.000189     -0.001844
     -5.73152      4.10263      2.85677        -0.001940      0.001361     -0.002005
      1.51309      8.85120      2.84800        -0.001796      0.000888     -0.002640
     -4.03921      8.85120     -4.21885        -0.002269      0.000739     -0.002070
     -4.03921      4.10263     -4.21885        -0.002162      0.000708     -0.001725
      2.35924      7.76877     -0.68981         0.001651     -0.001018     -0.000282
     -6.57768      3.02021      6.39458         0.002418     -0.000276     -0.000552
     -4.88536     12.51734     -0.68104         0.002550     -0.000625      0.000654
     -4.88536      7.76877     -0.68104         0.001658     -0.001459     -0.000270
     -4.88536      3.02021     -0.68104         0.001671     -0.000859      0.000116
     -3.20540      5.39449      4.22763        -0.080705     -0.292016     -0.059331
     -8.75769      5.39449     -2.83923         0.002037      0.000196      0.002011
     -1.51309     10.14305     -2.84800         0.002376     -0.000843      0.002021
     -1.51309      5.39449     -2.84800         0.002244     -0.000732      0.001965
     -3.20540     10.14305      4.22763         0.002267     -0.000394      0.002187
     -3.29650      9.10817      1.38912         0.003270     -0.001581     -0.001715
     -3.29650      4.35961      1.38912         0.002528     -0.002332     -0.000005
      3.94810      9.10817      1.38035         0.002962     -0.001934     -0.000441
     -1.60419      9.10817     -5.68650         0.003464     -0.002610     -0.001381
    -10.54111      4.35961      1.39790         0.003576     -0.001715     -0.000968
     -4.79426      6.73389      2.15746         0.000464     -0.000373     -0.000623
     -4.79426      1.98533      2.15746         0.000282      0.001176     -0.000520
     -3.10195     11.48245     -4.91816         0.000776      0.000858     -0.001271
     -3.10195      6.73389     -4.91816        -0.000113      0.000777     -0.000669
     -4.79426     11.48245      2.15746        -0.000201      0.000760     -0.000600
     -5.64042      5.13752      5.69527        -0.002856      0.002375      0.001003
    -11.19271      5.13752     -1.37158        -0.002217      0.002498      0.001643
     -3.94810      9.88608     -1.38035        -0.003798      0.001763      0.000449
     -3.94810      5.13752     -1.38035        -0.003301      0.002085      0.001189
      3.29650      9.88608     -1.38912        -0.003100      0.001812      0.000862
     -4.14266      7.51180      4.92694        -0.058162     -0.018643      0.009951
     -4.14266      2.76324      4.92694        -0.000033      0.000374      0.000581
     -2.45034     12.26036     -2.14869         0.000242     -0.000706      0.000616
     -2.45034      7.51180     -2.14869         0.000265     -0.000755      0.000710
     -2.45034      2.76324     -2.14869         0.000165      0.000059      0.000968
     -2.90326      6.78817      4.56409         0.339064      0.465511     -0.000740
     -8.44342      6.80407     -2.50278        -0.007435     -0.006809     -0.008800
     -1.19882     11.55263     -2.51155        -0.008843     -0.002519     -0.008972
     -1.19882      6.80407     -2.51155        -0.008707     -0.002664     -0.009022
    -10.13574      2.05551      4.57285        -0.008723     -0.005887     -0.009866
      2.04497      9.17835     -1.02626        -0.000377      0.003919      0.008417
      2.04497      4.42979     -1.02626        -0.003521      0.001268      0.008930
     -5.19963     13.92691     -1.01749        -0.004597      0.001200      0.004305
     -5.19963      9.17835     -1.01749         0.000399      0.005363      0.009096
     -5.19963      4.42979     -1.01749         0.000300      0.002952      0.007178
     -6.04579      7.44162      2.52032         0.005512      0.005604      0.008485
     -6.04579      2.69306      2.52032         0.006725      0.000252      0.008777
      1.19882      7.44162      2.51155         0.005436      0.001864      0.011968
     -4.35348      7.44162     -4.55530         0.008557      0.002454      0.009151
      2.89113     12.19018     -4.56407         0.008492      0.002850      0.008253
     -2.04497      5.06734      1.02626         0.002226      0.000402     -0.010782
     -2.04497      0.31878      1.02626         0.001000     -0.004505     -0.009562
     -9.28958      9.81590      1.03503        -0.000957     -0.001628     -0.004303
     -9.28958      5.06734      1.03503        -0.001080     -0.004419     -0.007915
     -2.04497      9.81590      1.02626        -0.000412     -0.004803     -0.005434
 -----------------------------------------------------------------------------------
    total drift:                                0.000005     -0.000011      0.000006
```

## Frequencies at the wave vectors that the supercell holds, in THz

(−0.400, −0.200, −0.200): 1.49 1.63 1.71 1.88 2.31 2.50 2.59 2.91 2.94 2.99 3.23 3.26 4.21 4.36 5.47 5.86 6.73 6.94 7.44 7.62 7.83 7.89 8.05 8.17 26.34 26.36 26.65 26.75 26.86 26.94 27.12 27.30 27.35 27.53 27.84 27.86 28.87 28.90 28.95 28.98 29.10 29.11 29.17 29.19 66.66 66.67 66.69 66.70 66.78 66.82 66.85 66.88 66.91 66.96 67.04 67.09 67.14 67.21 67.28 67.30

(−0.200, 0.400, 0.400): 1.52 1.60 1.75 1.82 2.15 2.19 2.52 2.69 2.76 2.91 2.95 3.19 4.85 5.32 5.74 5.88 6.47 6.71 7.10 7.25 7.43 7.72 8.19 8.43 26.15 26.40 26.54 26.66 26.73 26.81 26.91 27.02 27.63 27.69 27.83 27.90 28.87 28.89 28.98 29.01 29.09 29.10 29.14 29.17 66.64 66.65 66.67 66.69 66.71 66.77 66.84 66.86 66.93 66.95 66.98 67.05 67.23 67.27 67.29 67.35
